# Thermal conductivity of the lattice: LiErAlPbBr9, polymorph S9

The DFT runs are in VASP (r²SCAN+rVV10).

The nominal charges in LiErAlPbBr9 are Li +1, Er +3, Al +3, Pb +2 and Br -1.

Thermal conductivity of the lattice of polymorph S9, from three-phonon and isotope scattering in the learned potential (phono3py, relaxation times, with the terms between branches)
| T (K) | Mean over directions (W/(m K)) | Share from coherence between branches |
| --- | --- | --- |
| 100 | 0.356 | 29% |
| 200 | 0.260 | 52% |
| 300 | 0.235 | 65% |
| 600 | 0.218 | 81% |
| 900 | 0.220 | 87% |

At 300 K, in W/(m K)
| Mean | Error bar | Along a | Along b | Along c | Mean with 30 nm grains |
| --- | --- | --- | --- | --- | --- |
| 0.23 | ±0.03 | 0.246 | 0.248 | 0.219 | 0.217 |

Sources of the error bar of S9, added in quadrature
| Source | Arithmetic | Change (W/(m K)) |
| --- | --- | --- |
| Mesh, carried on to an endless one | (0.235 − 0.227)/(∛(80/36) − 1) | 0.026 |
| Range of the constants | 0.225 − 0.227 | −0.002 |
| The potential against DFT, in the particle part | 0.083 × (1.00²/1.00^3.5 − 1) | 0.000 |
| The potential against DFT, in the coherence | 0.152 × (1/√1.00 − 1) | 0.000 |

Diffusivity κ/C and effusivity √(κC) of S9, from the mean conductivity and the harmonic heat capacity
| T (K) | κ (W/(m K)) | C (MJ/(m³ K)) | Diffusivity (mm²/s) | Effusivity (W √s/(m² K)) |
| --- | --- | --- | --- | --- |
| 100 | 0.356 | 0.995 | 0.357 | 590 |
| 300 | 0.235 | 1.26 | 0.187 | 540 |
| 600 | 0.218 | 1.30 | 0.167 | 530 |

The modes of S9 at 300 K, with medians weighted by the heat carried as particles
| Median frequency (THz) | Speed (km/s) | Lifetime (ps) | Mean free path (nm) |
| --- | --- | --- | --- |
| 0.4 | 1.20 | 5.8 | 7.6 |

Anharmonicity of S9
| T (K) | Width ÷ frequency, capped at 100%, mean by heat capacity | Heat capacity in overdamped modes | Anharmonic share of the rms force |
| --- | --- | --- | --- |
| 100 | 2.3% | 0.0% | 22% |
| 300 | 6.8% | 0.0% | 36% |
| 600 | 13.5% | 0.0% | 51% |

The potential's forces over r²SCAN+rVV10's, in a shaken cell of S9
| Part | Ratio | Rms miss |
| --- | --- | --- |
| Harmonic | 1.00 | 5% |
| Anharmonic | 1.00 | 3% |

Limits and warnings
The bar is the mean's alone, and covers the mesh and the range of the third-order constants, and the potential's difference from DFT. It doesn't cover the harmonic supercell's size, four-phonon scattering, the shift of frequencies with temperature or defects, which may matter more.
With the force constants interpolated between the supercell's own wave vectors, S9 has imaginary modes down to 0.13i THz, which are left out of any sum that meets them. At q = (−3/17, −1/17, 4/17) in the conventional cell's reciprocal axes, interpolation gives 0.13i THz, and a supercell that holds that wave vector gives 0.23 THz. So that mode is an artefact of the interpolation.
In S9 51% of the rms force at 600 K isn't harmonic, so its values at that temperature and above are rough.
For Li in S9 42% of the rms force isn't harmonic at 100 K, so that element's motion is rough from there.
No separate long-range electric term is added to the phonons, so the splitting of longitudinal from transverse optical modes is missing at Γ and rough near it.
The values are for a perfect crystal, and assume that the phase survives at each temperature.

Wall time and hardware
The test of anharmonicity, the third-order constants and phono3py's three runs, in the learned potential, for S9 (52 atoms in the cell): 1,283 s on one H100 and 20 CPU cores, both shared with up to five other calculations.
Three self-consistent points with forces in r²SCAN+rVV10 (VASP, without symmetry), for S9 (52 atoms in the cell): 34 min on 60 CPU cores.






Further known sources of error: the Lorentzian lines, which overstate the terms between branches.